# Ordering by a cluster expansion and Monte Carlo: LiErAlPbBr9

DFT here is VASP in r²SCAN+rVV10.

## The cells

The lattice of LiErAlPbBr9 (F1), in its primitive cell (Å, degrees and fractional coordinates), with the shared sites' fillings Li 0.5, Pb 0.5
P1; a 7.034, b 7.379, c 16.257, α 94.8, β 101.4, γ 90.0
Li/Pb 0.525 0.818 0.272
Li/Pb 0.067 0.943 0.366
Al 0.460 0.439 0.094
Al 0.764 0.769 0.869
Br 0.153 0.965 0.212
Br 0.007 0.852 0.983
Br 0.500 0.952 0.866
Br 0.100 0.285 0.757
Br 0.332 0.454 0.216
Br 0.982 0.975 0.545
Br 0.449 0.806 0.434
Br 0.279 0.312 0.441
Br 0.830 0.465 0.537
Br 0.882 0.625 0.307
Br 0.527 0.128 0.644
Br 0.661 0.476 0.875
Br 0.725 0.261 0.104
Br 0.347 0.642 0.654
Br 0.718 0.148 0.332
Br 0.899 0.789 0.752
Br 0.561 0.737 0.085
Br 0.209 0.352 0.988
Er 0.630 0.140 0.491
Er 0.182 0.313 0.605
Li/Pb 0.970 0.636 0.148
Li/Pb 0.257 0.625 0.810

The last line of VASP's OSZICAR on the fine mesh, in eV for the primitive cell
F1-1, 26 atoms: 1 F= -.47545385E+03 E0= -.47545385E+03  d E =-.251743E-17
O2, 52 atoms: 1 F= -.95068800E+03 E0= -.95068800E+03  d E =-.179602E-82
F1-3, 52 atoms: 1 F= -.95057388E+03 E0= -.95057388E+03  d E =-.734393E-22
O4, 52 atoms: 1 F= -.95051426E+03 E0= -.95051426E+03  d E =-.208719E-20
O5, 26 atoms: 1 F= -.47524497E+03 E0= -.47524497E+03  d E =-.387984E-38
O6, 52 atoms: 1 F= -.95047009E+03 E0= -.95047009E+03  d E =-.255059E-75
F1-SQS, 52 atoms: 1 F= -.95043409E+03 E0= -.95043409E+03  d E =-.835765-114
O8, 52 atoms: 1 F= -.95038872E+03 E0= -.95038872E+03  d E =-.250659E-88
O9, 52 atoms: 1 F= -.95031876E+03 E0= -.95031876E+03  d E =-.204762E-85
O10, 26 atoms: 1 F= -.47513285E+03 E0= -.47513285E+03  d E =-.403659E-15
O11, 52 atoms: 1 F= -.95022629E+03 E0= -.95022629E+03  d E =-.316018E-53
O12, 26 atoms: 1 F= -.47508619E+03 E0= -.47508619E+03  d E =-.905491E-48
O13, 52 atoms: 1 F= -.95016057E+03 E0= -.95016057E+03  d E =-.618828E-82
O14, 26 atoms: 1 F= -.47485982E+03 E0= -.47485982E+03  d E =-.160354E-44
O15, 26 atoms: 1 F= -.47479042E+03 E0= -.47479042E+03  d E =-.113801E-37

Orderings in DFT, in meV per atom from the lowest. Those without an earlier name are named O with their rank
| Ordering | Atoms | Space group | Volume (Å³/atom) | Gap in r²SCAN+rVV10 (eV) | DFT | Predicted with it left out |
| --- | --- | --- | --- | --- | --- | --- |
| F1-1 | 26 | P1 | 31.27 | 4.061 | 0.00 | −1.07 |
| O2 | 52 | P1 | 31.67 | 3.880 | 4.23 | 3.57 |
| F1-3 | 52 | P1 | 31.56 | 4.010 | 6.42 | 7.06 |
| O4 | 52 | P1 | 31.66 | 3.946 | 7.57 | 10.11 |
| O5 | 26 | P1 | 32.04 | 3.980 | 8.03 | 7.60 |
| O6 | 52 | P1 | 31.64 | 3.847 | 8.42 | 7.08 |
| F1-SQS | 52 | P1 | 31.75 | 3.961 | 9.11 | 11.66 |
| O8 | 52 | P1 | 31.82 | 3.900 | 9.98 | 11.40 |
| O9 | 52 | P1 | 32.14 | 3.955 | 11.33 | 10.45 |
| O10 | 26 | P1 | 32.09 | 3.832 | 12.35 | 13.30 |
| O11 | 52 | P1 | 32.17 | 3.927 | 13.10 | 12.23 |
| O12 | 26 | P1 | 31.94 | 3.885 | 14.14 | 14.14 |
| O13 | 52 | P1 | 31.97 | 3.546 | 14.37 | 12.95 |
| O14 | 26 | P1 | 31.75 | 3.476 | 22.85 | 17.75 |
| O15 | 26 | P1 | 32.02 | 3.673 | 25.52 | 27.26 |

## The lowest new orderings as DFT relaxed them

O5: a 7.028, b 7.423, c 16.372, α 95.2, β 101.6, γ 90.2
Li 0.509 0.791 0.269
Pb 0.057 0.955 0.353
Al 0.485 0.462 0.099
Al 0.776 0.785 0.865
Br 0.161 0.920 0.195
Br 0.044 0.863 0.968
Br 0.519 0.974 0.870
Br 0.087 0.262 0.756
Br 0.333 0.453 0.214
Br 0.973 0.971 0.543
Br 0.442 0.797 0.433
Br 0.282 0.328 0.448
Br 0.825 0.454 0.535
Br 0.856 0.620 0.313
Br 0.517 0.121 0.642
Br 0.678 0.490 0.877
Br 0.760 0.292 0.109
Br 0.340 0.633 0.663
Br 0.664 0.131 0.324
Br 0.879 0.779 0.739
Br 0.591 0.759 0.098
Br 0.248 0.365 0.985
Er 0.619 0.130 0.487
Er 0.175 0.307 0.606
Li 0.963 0.609 0.170
Pb 0.255 0.617 0.834
Energy 8.03 meV per atom.

O10: a 6.985, b 7.455, c 16.417, α 94.6, β 101.6, γ 90.4
Pb 0.510 0.819 0.268
Li 0.050 0.943 0.363
Al 0.476 0.444 0.089
Al 0.783 0.776 0.866
Br 0.110 0.948 0.212
Br 0.049 0.842 0.971
Br 0.526 0.965 0.870
Br 0.090 0.259 0.750
Br 0.317 0.439 0.203
Br 0.976 0.975 0.539
Br 0.420 0.817 0.436
Br 0.271 0.313 0.440
Br 0.821 0.464 0.541
Br 0.881 0.632 0.327
Br 0.522 0.128 0.643
Br 0.683 0.479 0.872
Br 0.759 0.287 0.112
Br 0.343 0.633 0.659
Br 0.722 0.159 0.336
Br 0.888 0.785 0.741
Br 0.580 0.741 0.083
Br 0.247 0.339 0.976
Er 0.622 0.141 0.489
Er 0.175 0.308 0.600
Li 0.961 0.623 0.184
Pb 0.259 0.608 0.827
Energy 12.35 meV per atom.

O12: a 7.102, b 7.416, c 16.186, α 95.8, β 101.7, γ 90.1
Li 0.534 0.796 0.276
Pb 0.079 0.920 0.373
Al 0.454 0.442 0.101
Al 0.751 0.765 0.869
Br 0.185 0.952 0.212
Br 0.983 0.884 0.987
Br 0.473 0.929 0.864
Br 0.121 0.319 0.764
Br 0.343 0.455 0.228
Br 0.985 0.979 0.557
Br 0.483 0.791 0.436
Br 0.287 0.301 0.441
Br 0.842 0.459 0.533
Br 0.862 0.600 0.294
Br 0.533 0.134 0.646
Br 0.680 0.471 0.886
Br 0.708 0.254 0.098
Br 0.356 0.648 0.646
Br 0.710 0.120 0.328
Br 0.894 0.799 0.756
Br 0.547 0.744 0.094
Br 0.191 0.369 0.997
Er 0.638 0.137 0.493
Er 0.194 0.322 0.612
Pb 0.967 0.619 0.119
Li 0.239 0.657 0.786
Energy 14.14 meV per atom.

O14: a 7.010, b 7.438, c 16.203, α 95.0, β 101.2, γ 90.3
Pb 0.540 0.838 0.271
Li 0.084 0.965 0.379
Al 0.441 0.415 0.093
Al 0.753 0.750 0.864
Br 0.134 0.977 0.213
Br 0.985 0.850 0.986
Br 0.480 0.925 0.862
Br 0.117 0.306 0.762
Br 0.349 0.445 0.227
Br 0.993 0.976 0.543
Br 0.448 0.814 0.435
Br 0.285 0.298 0.440
Br 0.838 0.468 0.543
Br 0.903 0.638 0.314
Br 0.536 0.128 0.649
Br 0.657 0.458 0.872
Br 0.706 0.237 0.099
Br 0.364 0.639 0.644
Br 0.751 0.167 0.341
Br 0.912 0.794 0.756
Br 0.533 0.712 0.074
Br 0.165 0.338 0.999
Er 0.643 0.147 0.498
Er 0.193 0.316 0.610
Pb 0.970 0.626 0.134
Li 0.258 0.638 0.787
Energy 22.85 meV per atom.

O15: a 7.207, b 7.431, c 15.962, α 95.4, β 101.9, γ 87.7
Pb 0.536 0.870 0.230
Pb 0.100 0.914 0.375
Al 0.374 0.392 0.103
Al 0.788 0.764 0.874
Br 0.160 0.043 0.224
Br 0.957 0.819 0.016
Br 0.516 0.945 0.861
Br 0.165 0.335 0.781
Br 0.368 0.499 0.243
Br 0.999 0.995 0.566
Br 0.528 0.822 0.423
Br 0.287 0.299 0.446
Br 0.844 0.479 0.553
Br 0.882 0.627 0.255
Br 0.539 0.122 0.650
Br 0.685 0.471 0.851
Br 0.599 0.163 0.098
Br 0.364 0.645 0.639
Br 0.765 0.179 0.343
Br 0.977 0.836 0.784
Br 0.482 0.638 0.046
Br 0.080 0.311 0.027
Er 0.655 0.163 0.502
Er 0.202 0.327 0.621
Li 0.860 0.558 0.087
Li 0.326 0.652 0.797
Energy 25.52 meV per atom.

## Every temperature

Canonical Monte Carlo (mchammer), cooling 16 boxes of 12×12×4 cells with 2304 shared sites, for about 87 kept sweeps at each temperature. Energies are from the lowest ordering in DFT, and ± is the standard error over the boxes. Vibrations are left out. The random limit has 16.17 meV per atom (± 2.95 over refits, for its height over the lowest ordering's fitted energy), and an entropy of 0.1066 k per atom, from which the rest is integrated. Its error grows on cooling, and can take it below zero
| T (K) | Energy (meV/atom) | Heat capacity (k per shared site) | Entropy (k/atom) | Free energy (meV/atom) |
| --- | --- | --- | --- | --- |
| 40000 | 15.47 ± 0.01 | 0.001 ± 0.000 | 0.1065 | −351.75 |
| 16000 | 14.69 ± 0.01 | 0.005 ± 0.000 | 0.1061 | −131.65 |
| 9000 | 13.74 ± 0.01 | 0.018 ± 0.001 | 0.1052 | −67.84 |
| 6000 | 12.66 ± 0.02 | 0.044 ± 0.002 | 0.1034 | −40.83 |
| 4000 | 11.04 ± 0.02 | 0.085 ± 0.004 | 0.0995 | −23.27 |
| 3000 | 9.52 ± 0.01 | 0.135 ± 0.007 | 0.0944 | −14.88 |
| 2400 | 8.16 ± 0.01 | 0.207 ± 0.012 | 0.0885 | −10.13 |
| 2000 | 6.88 ± 0.02 | 0.248 ± 0.009 | 0.0817 | −7.19 |
| 1700 | 5.73 ± 0.01 | 0.309 ± 0.020 | 0.0744 | −5.17 |
| 1450 | 4.58 ± 0.01 | 0.378 ± 0.017 | 0.0658 | −3.65 |
| 1377 | 4.21 ± 0.01 | 0.389 ± 0.016 | 0.0628 | −3.25 |
| 1324 | 3.94 ± 0.01 | 0.362 ± 0.014 | 0.0605 | −2.96 |
| 1271 | 3.66 ± 0.01 | 0.410 ± 0.016 | 0.0580 | −2.69 |
| 1200 | 3.29 ± 0.01 | 0.400 ± 0.015 | 0.0545 | −2.35 |
| 1165 | 3.10 ± 0.01 | 0.404 ± 0.011 | 0.0526 | −2.19 |
| 1112 | 2.81 ± 0.01 | 0.403 ± 0.012 | 0.0497 | −1.95 |
| 1050 | 2.45 ± 0.00 | 0.436 ± 0.013 | 0.0459 | −1.70 |
| 1006 | 2.19 ± 0.01 | 0.422 ± 0.014 | 0.0429 | −1.53 |
| 954 | 1.92 ± 0.01 | 0.425 ± 0.017 | 0.0397 | −1.34 |
| 900 | 1.62 ± 0.01 | 0.409 ± 0.017 | 0.0359 | −1.17 |
| 848 | 1.36 ± 0.01 | 0.409 ± 0.016 | 0.0325 | −1.01 |
| 780 | 1.00 ± 0.01 | 0.330 ± 0.018 | 0.0273 | −0.84 |
| 680 | 0.52 ± 0.01 | 0.270 ± 0.022 | 0.0197 | −0.63 |
| 600 | 0.19 ± 0.01 | 0.180 ± 0.027 | 0.0137 | −0.52 |
| 520 | −0.05 ± 0.01 | 0.090 ± 0.018 | 0.0088 | −0.44 |
| 450 | −0.20 ± 0.01 | 0.068 ± 0.015 | 0.0052 | −0.40 |
| 390 | −0.27 ± 0.01 | 0.028 ± 0.005 | 0.0030 | −0.37 |
| 340 | −0.31 ± 0.00 | 0.018 ± 0.004 | 0.0018 | −0.36 |
| 300 | −0.33 ± 0.01 | 0.006 ± 0.002 | 0.0010 | −0.36 |
| 260 | −0.34 ± 0.00 | 0.013 ± 0.006 | 0.0005 | −0.36 |
| 225 | −0.36 ± 0.00 | 0.008 ± 0.005 | −0.0001 | −0.35 |
| 195 | −0.36 ± 0.00 | 0.001 ± 0.001 | −0.0003 | −0.36 |
| 170 | −0.36 ± 0.00 | 0.002 ± 0.001 | −0.0005 | −0.36 |
| 145 | −0.37 ± 0.00 | 0.004 ± 0.003 | −0.0007 | −0.36 |
| 125 | −0.37 ± 0.00 | 0.004 ± 0.002 | −0.0009 | −0.36 |
| 105 | −0.37 ± 0.00 | 0.000 ± 0.000 | −0.0012 | −0.36 |
| 90 | −0.37 ± 0.00 | 0.000 ± 0.000 | −0.0013 | −0.36 |
| 75 | −0.37 ± 0.00 | 0.000 ± 0.000 | −0.0013 | −0.36 |
| 62 | −0.37 ± 0.00 | 0.000 ± 0.000 | −0.0013 | −0.37 |
| 50 | −0.37 ± 0.00 | 0.000 ± 0.000 | −0.0013 | −0.37 |
| 40 | −0.37 ± 0.00 | 0.020 ± 0.020 | −0.0014 | −0.37 |

Order of Li/Pb in those boxes. α is the Warren–Cowley parameter of a shell, with its number of neighbours: negative where unlike neighbours are commoner than by chance. The strongest wave's share of the occupations' variance, and the correlation beyond a quarter of the box along each axis (a root mean square), are near 0 without long-range order. Both leave out the order that comes from each element's preference for kinds of site, which the next table has, so they are also 0 in a crystal that is fully ordered in that way
| T (K) | α at 3.90 Å (0.5) | α at 3.91 Å (0.5) | α at 3.98 Å (0.5) | α at 4.19 Å (0.5) | α at 4.20 Å (0.5) | Strongest wave | Far along a | Far along b | Far along c |
| --- | --- | --- | --- | --- | --- | --- | --- | --- | --- |
| 40000 | −0.008 | −0.001 | −0.016 | −0.015 | −0.005 | 0.010 | 0.02 | 0.02 | 0.02 |
| 16000 | −0.029 | −0.005 | −0.044 | −0.043 | −0.025 | 0.011 | 0.02 | 0.02 | 0.02 |
| 9000 | −0.028 | −0.001 | −0.070 | −0.072 | −0.041 | 0.010 | 0.02 | 0.02 | 0.02 |
| 6000 | −0.037 | 0.013 | −0.111 | −0.106 | −0.076 | 0.010 | 0.02 | 0.02 | 0.02 |
| 4000 | −0.022 | 0.039 | −0.160 | −0.179 | −0.123 | 0.010 | 0.02 | 0.02 | 0.02 |
| 3000 | 0.010 | 0.081 | −0.214 | −0.245 | −0.179 | 0.009 | 0.02 | 0.02 | 0.02 |
| 2400 | 0.059 | 0.136 | −0.274 | −0.326 | −0.248 | 0.009 | 0.02 | 0.02 | 0.02 |
| 2000 | 0.133 | 0.209 | −0.344 | −0.411 | −0.330 | 0.008 | 0.02 | 0.02 | 0.02 |
| 1700 | 0.218 | 0.280 | −0.404 | −0.489 | −0.421 | 0.008 | 0.02 | 0.02 | 0.02 |
| 1450 | 0.330 | 0.375 | −0.487 | −0.575 | −0.522 | 0.007 | 0.01 | 0.01 | 0.01 |
| 1377 | 0.366 | 0.409 | −0.514 | −0.602 | −0.556 | 0.007 | 0.01 | 0.01 | 0.01 |
| 1324 | 0.397 | 0.435 | −0.540 | −0.625 | −0.580 | 0.006 | 0.01 | 0.01 | 0.01 |
| 1271 | 0.429 | 0.465 | −0.561 | −0.649 | −0.609 | 0.006 | 0.01 | 0.01 | 0.01 |
| 1200 | 0.476 | 0.505 | −0.594 | −0.680 | −0.644 | 0.006 | 0.01 | 0.01 | 0.01 |
| 1165 | 0.499 | 0.524 | −0.612 | −0.696 | −0.664 | 0.006 | 0.01 | 0.01 | 0.01 |
| 1112 | 0.534 | 0.557 | −0.638 | −0.719 | −0.690 | 0.005 | 0.01 | 0.01 | 0.01 |
| 1050 | 0.582 | 0.599 | −0.672 | −0.751 | −0.728 | 0.005 | 0.01 | 0.01 | 0.01 |
| 1006 | 0.618 | 0.632 | −0.698 | −0.774 | −0.755 | 0.005 | 0.01 | 0.01 | 0.01 |
| 954 | 0.655 | 0.667 | −0.725 | −0.798 | −0.782 | 0.004 | 0.01 | 0.01 | 0.01 |
| 900 | 0.698 | 0.707 | −0.761 | −0.826 | −0.813 | 0.004 | 0.01 | 0.01 | 0.01 |
| 848 | 0.735 | 0.741 | −0.788 | −0.849 | −0.839 | 0.003 | 0.01 | 0.01 | 0.01 |
| 780 | 0.790 | 0.794 | −0.830 | −0.883 | −0.877 | 0.003 | 0.01 | 0.01 | 0.01 |
| 680 | 0.862 | 0.863 | −0.887 | −0.926 | −0.924 | 0.002 | 0.00 | 0.00 | 0.00 |
| 600 | 0.911 | 0.912 | −0.929 | −0.953 | −0.952 | 0.001 | 0.00 | 0.00 | 0.00 |
| 520 | 0.948 | 0.949 | −0.959 | −0.975 | −0.974 | 0.001 | 0.00 | 0.00 | 0.00 |
| 450 | 0.972 | 0.972 | −0.978 | −0.987 | −0.987 | 0.000 | 0.00 | 0.00 | 0.00 |
| 390 | 0.983 | 0.983 | −0.988 | −0.992 | −0.992 | 0.000 | 0.00 | 0.00 | 0.00 |
| 340 | 0.989 | 0.989 | −0.992 | −0.995 | −0.995 | 0.000 | 0.00 | 0.00 | 0.00 |
| 300 | 0.993 | 0.993 | −0.995 | −0.998 | −0.998 | 0.000 | 0.00 | 0.00 | 0.00 |
| 260 | 0.995 | 0.995 | −0.997 | −0.997 | −0.997 | 0.000 | 0.00 | 0.00 | 0.00 |
| 225 | 0.996 | 0.996 | −0.999 | −0.997 | −0.997 | 0.000 | 0.00 | 0.00 | 0.00 |
| 195 | 0.997 | 0.997 | −0.999 | −0.998 | −0.998 | 0.000 | 0.00 | 0.00 | 0.00 |
| 170 | 0.998 | 0.998 | −0.999 | −0.998 | −0.998 | 0.000 | 0.00 | 0.00 | 0.00 |
| 145 | 0.998 | 0.998 | −0.999 | −0.999 | −0.999 | 0.000 | 0.00 | 0.00 | 0.00 |
| 125 | 0.999 | 0.999 | −0.999 | −0.999 | −0.999 | 0.000 | 0.00 | 0.00 | 0.00 |
| 105 | 0.999 | 0.999 | −1.000 | −0.999 | −0.999 | 0.000 | 0.00 | 0.00 | 0.00 |
| 90 | 0.999 | 0.999 | −1.000 | −0.999 | −0.999 | 0.000 | 0.00 | 0.00 | 0.00 |
| 75 | 0.999 | 0.999 | −1.000 | −0.999 | −0.999 | 0.000 | 0.00 | 0.00 | 0.00 |
| 62 | 0.999 | 0.999 | −1.000 | −0.999 | −0.999 | 0.000 | 0.00 | 0.00 | 0.00 |
| 50 | 0.999 | 0.999 | −1.000 | −0.999 | −0.999 | 0.000 | 0.00 | 0.00 | 0.00 |
| 40 | 0.999 | 0.999 | −1.000 | −0.999 | −0.999 | 0.000 | 0.00 | 0.00 | 0.00 |

The three sizes side by side, as 6×6×2 / 6×6×4 / 12×12×4 cells, with about 2667 / 1132 / 87 kept sweeps at each temperature. A larger box whose energy stays above a smaller one's may have fallen out of equilibrium, and its entropy is then too high
| T (K) | Energy (meV/atom) | Heat capacity (k per shared site) | Strongest wave of Li/Pb |
| --- | --- | --- | --- |
| 40000 | 15.47 / 15.47 / 15.47 | 0.00 / 0.00 / 0.00 | 0.06 / 0.04 / 0.01 |
| 16000 | 14.69 / 14.73 / 14.69 | 0.01 / 0.01 / 0.01 | 0.06 / 0.04 / 0.01 |
| 9000 | 13.74 / 13.73 / 13.74 | 0.02 / 0.02 / 0.02 | 0.06 / 0.04 / 0.01 |
| 6000 | 12.62 / 12.63 / 12.66 | 0.04 / 0.04 / 0.04 | 0.06 / 0.03 / 0.01 |
| 4000 | 11.00 / 11.03 / 11.04 | 0.09 / 0.09 / 0.09 | 0.06 / 0.03 / 0.01 |
| 3000 | 9.52 / 9.52 / 9.52 | 0.14 / 0.15 / 0.14 | 0.06 / 0.03 / 0.01 |
| 2400 | 8.08 / 8.12 / 8.16 | 0.21 / 0.21 / 0.21 | 0.05 / 0.03 / 0.01 |
| 2000 | 6.87 / 6.89 / 6.88 | 0.27 / 0.27 / 0.25 | 0.05 / 0.03 / 0.01 |
| 1700 | 5.69 / 5.70 / 5.73 | 0.31 / 0.32 / 0.31 | 0.05 / 0.03 / 0.01 |
| 1450 | 4.53 / 4.56 / 4.58 | 0.36 / 0.36 / 0.38 | 0.04 / 0.02 / 0.01 |
| 1377 | 4.17 / 4.20 / 4.21 | 0.37 / 0.38 / 0.39 | 0.04 / 0.02 / 0.01 |
| 1324 | 3.92 / 3.93 / 3.94 | 0.40 / 0.39 / 0.36 | 0.04 / 0.02 / 0.01 |
| 1271 | 3.63 / 3.64 / 3.66 | 0.41 / 0.40 / 0.41 | 0.04 / 0.02 / 0.01 |
| 1200 | 3.24 / 3.26 / 3.29 | 0.41 / 0.40 / 0.40 | 0.03 / 0.02 / 0.01 |
| 1165 | 3.06 / 3.08 / 3.10 | 0.42 / 0.42 / 0.40 | 0.03 / 0.02 / 0.01 |
| 1112 | 2.77 / 2.78 / 2.81 | 0.42 / 0.41 / 0.40 | 0.03 / 0.02 / 0.01 |
| 1050 | 2.42 / 2.43 / 2.45 | 0.42 / 0.42 / 0.44 | 0.03 / 0.02 / 0.00 |
| 1006 | 2.18 / 2.19 / 2.19 | 0.43 / 0.43 / 0.42 | 0.03 / 0.01 / 0.00 |
| 954 | 1.88 / 1.91 / 1.92 | 0.43 / 0.43 / 0.43 | 0.02 / 0.01 / 0.00 |
| 900 | 1.59 / 1.61 / 1.62 | 0.41 / 0.41 / 0.41 | 0.02 / 0.01 / 0.00 |
| 848 | 1.33 / 1.33 / 1.36 | 0.42 / 0.40 / 0.41 | 0.02 / 0.01 / 0.00 |
| 780 | 0.95 / 0.96 / 1.00 | 0.38 / 0.38 / 0.33 | 0.01 / 0.01 / 0.00 |
| 680 | 0.46 / 0.49 / 0.52 | 0.35 / 0.31 / 0.27 | 0.01 / 0.01 / 0.00 |
| 600 | 0.14 / 0.16 / 0.19 | 0.26 / 0.27 / 0.18 | 0.00 / 0.00 / 0.00 |
| 520 | −0.13 / −0.06 / −0.05 | 0.20 / 0.20 / 0.09 | 0.00 / 0.00 / 0.00 |
| 450 | −0.28 / −0.26 / −0.20 | 0.11 / 0.13 / 0.07 | 0.00 / 0.00 / 0.00 |
| 390 | −0.34 / −0.33 / −0.27 | 0.05 / 0.05 / 0.03 | 0.00 / 0.00 / 0.00 |
| 340 | −0.36 / −0.37 / −0.31 | 0.02 / 0.02 / 0.02 | 0.00 / 0.00 / 0.00 |
| 300 | −0.37 / −0.37 / −0.33 | 0.00 / 0.00 / 0.01 | 0.00 / 0.00 / 0.00 |
| 260 | −0.38 / −0.37 / −0.34 | 0.00 / 0.00 / 0.01 | 0.00 / 0.00 / 0.00 |
| 225 | −0.38 / −0.37 / −0.36 | 0.00 / 0.00 / 0.01 | 0.00 / 0.00 / 0.00 |
| 195 | −0.38 / −0.38 / −0.36 | 0.00 / 0.00 / 0.00 | 0.00 / 0.00 / 0.00 |
| 170 | −0.38 / −0.38 / −0.36 | 0.00 / 0.00 / 0.00 | 0.00 / 0.00 / 0.00 |
| 145 | −0.38 / −0.38 / −0.37 | 0.00 / 0.00 / 0.00 | 0.00 / 0.00 / 0.00 |
| 125 | −0.38 / −0.38 / −0.37 | 0.00 / 0.00 / 0.00 | 0.00 / 0.00 / 0.00 |
| 105 | −0.38 / −0.38 / −0.37 | 0.00 / 0.00 / 0.00 | 0.00 / 0.00 / 0.00 |
| 90 | −0.38 / −0.38 / −0.37 | 0.00 / 0.00 / 0.00 | 0.00 / 0.00 / 0.00 |
| 75 | −0.38 / −0.38 / −0.37 | 0.00 / 0.00 / 0.00 | 0.00 / 0.00 / 0.00 |
| 62 | −0.38 / −0.38 / −0.37 | 0.00 / 0.00 / 0.00 | 0.00 / 0.00 / 0.00 |
| 50 | −0.38 / −0.38 / −0.37 | 0.00 / 0.00 / 0.00 | 0.00 / 0.00 / 0.00 |
| 40 | −0.38 / −0.38 / −0.37 | 0.00 / 0.00 / 0.02 | 0.00 / 0.00 / 0.00 |
